# Thermal expansion and heat capacity: Cs16ScGaFeCoH28, polymorph S217

The nominal charges in Cs16ScGaFeCoH28 are Cs +1, Sc +3, Ga +3, Fe +3, Co +3 and H -1.

Thermal expansion and heat capacity of polymorph S217, from harmonic phonons in the learned potential
| T (K) | Heat capacity at a fixed cell (J/(K mol of atoms)) | Vibrational entropy (J/(K mol of atoms)) |
| --- | --- | --- |
| 50 | 7.70 | 7.23 |
| 100 | 9.92 | 13.35 |
| 150 | 11.63 | 17.69 |
| 200 | 13.32 | 21.27 |
| 250 | 14.86 | 24.41 |
| 300 | 16.18 | 27.24 |
| 350 | 17.30 | 29.82 |
| 400 | 18.24 | 32.19 |
| 450 | 19.03 | 34.39 |
| 500 | 19.71 | 36.43 |
| 600 | 20.78 | 40.12 |
| 700 | 21.58 | 43.39 |
| 800 | 22.19 | 46.31 |
| 900 | 22.65 | 48.95 |
| 1000 | 23.02 | 51.36 |

Limits and warnings
Polymorph S217's thermal expansion couldn't be calculated. To first order, warming to 300 K would strain it by 0.8% in the mean and 3.1% along one direction, and that theory is used only up to 1.7% and 3%.
The potential has no spins, so magnetic order, its heat capacity and its coupling to the lattice are left out.
In S217 53% of the rms force at 300 K isn't harmonic, so its values at that temperature and above are rough.
For Sc in S217 48% of the rms force isn't harmonic at 100 K, so that element's motion is rough from there.
No separate long-range electric term is added to the phonons, so the splitting of longitudinal from transverse optical modes is missing at Γ and rough near it.
Values above room temperature assume that the phase survives.

Wall time and hardware
The relaxation and the phonons at rest, under strain and at each volume, with their tests, in the learned potential, for S217 (48 atoms in the cell): 19 s on one H100 and 20 CPU cores, both shared with up to five other calculations.
